# Ordering by a cluster expansion and Monte Carlo: SrMnAg2I8

DFT here is VASP in r²SCAN+rVV10.

## The cells

The lattice of SrMnAg2I8 (F1), in its primitive cell (Å, degrees and fractional coordinates), with the shared sites' fillings Mn 0.333, Ag 0.667
P2_1; a 11.210, b 4.425, c 17.932, α 90.0, β 101.2, γ 90.0
Mn/Ag 0.966 0.665 0.911
Mn/Ag 0.034 0.165 0.089
Sr 0.987 0.180 0.668
Sr 0.013 0.680 0.332
Mn/Ag 0.632 0.631 0.545
Mn/Ag 0.368 0.131 0.455
Mn/Ag 0.315 0.165 0.750
Mn/Ag 0.685 0.665 0.250
I 0.781 0.178 0.346
I 0.871 0.677 0.535
I 0.513 0.627 0.934
I 0.129 0.177 0.465
I 0.847 0.683 0.752
I 0.158 0.177 0.846
I 0.548 0.349 0.801
I 0.219 0.678 0.654
I 0.840 0.166 0.959
I 0.160 0.666 0.041
I 0.487 0.127 0.066
I 0.531 0.137 0.608
I 0.842 0.677 0.154
I 0.153 0.183 0.248
I 0.469 0.637 0.392
I 0.452 0.849 0.199

The last line of VASP's OSZICAR on the fine mesh, in eV for the primitive cell
O3, 48 atoms: 1 F= -.11071919E+04 E0= -.11071919E+04  d E =-.339910E-26  mag=    19.9755
O4, 48 atoms: 1 F= -.11071658E+04 E0= -.11071658E+04  d E =-.104486E-25  mag=    20.0019
O5, 48 atoms: 1 F= -.11065179E+04 E0= -.11065170E+04  d E =-.176121E-02  mag=    19.9506
O6, 24 atoms: 1 F= -.55325199E+03 E0= -.55325125E+03  d E =-.148260E-02  mag=     9.9846
O7, 48 atoms: 1 F= -.11064965E+04 E0= -.11064585E+04  d E =-.761342E-01  mag=    18.7831
O8, 24 atoms: 1 F= -.55318481E+03 E0= -.55318481E+03  d E =-.808885E-06  mag=     9.9994
O9, 24 atoms: 1 F= -.55316208E+03 E0= -.55316208E+03  d E =-.112392E-12  mag=     9.9997
O11, 24 atoms: 1 F= -.55267878E+03 E0= -.55267013E+03  d E =-.172980E-01  mag=    10.0131

Orderings in DFT, in meV per atom from the lowest. Those without an earlier name are named O with their rank
| Ordering | Atoms | Space group | Volume (Å³/atom) | Gap in r²SCAN+rVV10 (eV) | DFT | Predicted with it left out |
| --- | --- | --- | --- | --- | --- | --- |
| F1-1 | 24 | P2_1 | 35.97 | 0.984 | 0.00 | −0.17 |
| F1-5 | 48 | P1 | 36.70 | 0.452 | 10.24 | 12.90 |
| O3 | 48 | P1 | 36.18 | 0.578 | 11.70 | 13.04 |
| O4 | 48 | P1 | 36.47 | 0.666 | 12.24 | 12.29 |
| O5 | 48 | P1 | 36.88 | 0.043 | 25.76 | 23.95 |
| O6 | 24 | P1 | 37.12 | 0.033 | 26.06 | 28.29 |
| O7 | 48 | P1 | 36.90 | 0.000 | 26.98 | 22.04 |
| O8 | 24 | P1 | 36.81 | 0.165 | 28.83 | 26.67 |
| O9 | 24 | P1 | 36.61 | 0.420 | 29.78 | 28.47 |
| F1-SQS | 48 | P1 | 37.47 | 0.034 | 35.37 | 38.26 |
| O11 | 24 | P1 | 37.97 | 0.000 | 50.27 | 52.51 |

## The lowest new orderings as DFT relaxed them

O6: a 4.406, b 11.153, c 18.422, α 100.2, β 89.4, γ 90.8
Mn 0.331 0.011 0.090
Ag 0.830 0.984 0.903
Sr 0.819 0.010 0.328
Sr 0.306 0.986 0.665
Mn 0.345 0.387 0.456
Ag 0.850 0.675 0.601
Ag 0.840 0.697 0.244
Ag 0.340 0.302 0.756
I 0.817 0.218 0.656
I 0.322 0.147 0.460
I 0.371 0.489 0.062
I 0.808 0.874 0.530
I 0.324 0.151 0.242
I 0.823 0.857 0.144
I 0.665 0.462 0.193
I 0.313 0.785 0.341
I 0.838 0.154 0.052
I 0.332 0.845 0.958
I 0.873 0.510 0.935
I 0.850 0.458 0.386
I 0.325 0.131 0.847
I 0.793 0.825 0.744
I 0.338 0.512 0.595
I 0.193 0.540 0.807
Energy 26.06 meV per atom.

O8: a 4.434, b 11.257, c 18.091, α 101.9, β 90.0, γ 91.0
Ag 0.324 0.028 0.099
Mn 0.821 0.987 0.910
Sr 0.819 0.008 0.338
Sr 0.313 0.983 0.670
Mn 0.339 0.349 0.425
Ag 0.867 0.632 0.558
Ag 0.846 0.703 0.239
Ag 0.360 0.304 0.761
I 0.826 0.209 0.664
I 0.323 0.136 0.475
I 0.375 0.489 0.058
I 0.811 0.864 0.536
I 0.323 0.186 0.272
I 0.817 0.880 0.155
I 0.665 0.466 0.192
I 0.316 0.783 0.343
I 0.830 0.160 0.046
I 0.318 0.848 0.950
I 0.859 0.513 0.928
I 0.846 0.476 0.387
I 0.324 0.138 0.857
I 0.803 0.839 0.755
I 0.352 0.491 0.583
I 0.169 0.538 0.797
Energy 28.83 meV per atom.

O9: a 4.498, b 11.099, c 17.876, α 100.0, β 91.4, γ 89.7
Ag 0.352 0.037 0.096
Mn 0.823 0.992 0.908
Sr 0.799 0.026 0.341
Sr 0.324 0.989 0.661
Ag 0.319 0.384 0.481
Ag 0.970 0.608 0.529
Mn 0.768 0.683 0.252
Ag 0.372 0.302 0.752
I 0.832 0.216 0.656
I 0.310 0.128 0.474
I 0.300 0.499 0.048
I 0.818 0.854 0.531
I 0.289 0.156 0.253
I 0.792 0.844 0.161
I 0.615 0.456 0.186
I 0.276 0.757 0.344
I 0.841 0.162 0.042
I 0.333 0.852 0.954
I 0.894 0.520 0.918
I 0.807 0.447 0.395
I 0.330 0.145 0.856
I 0.825 0.856 0.757
I 0.453 0.554 0.622
I 0.202 0.543 0.780
Energy 29.78 meV per atom.

O11: a 4.364, b 11.249, c 18.738, α 97.8, β 89.8, γ 90.1
Ag 0.354 0.023 0.056
Ag 0.855 0.978 0.943
Sr 0.804 0.017 0.326
Sr 0.302 0.984 0.673
Mn 0.318 0.332 0.384
Mn 0.816 0.669 0.616
Ag 0.834 0.721 0.238
Ag 0.333 0.280 0.761
I 0.800 0.205 0.656
I 0.306 0.145 0.461
I 0.407 0.499 0.063
I 0.806 0.856 0.539
I 0.301 0.196 0.254
I 0.816 0.903 0.156
I 0.721 0.486 0.195
I 0.301 0.796 0.344
I 0.861 0.187 0.050
I 0.360 0.814 0.951
I 0.894 0.502 0.937
I 0.819 0.480 0.400
I 0.313 0.098 0.844
I 0.797 0.804 0.746
I 0.316 0.521 0.598
I 0.213 0.515 0.805
Energy 50.27 meV per atom.

## Every temperature

Canonical Monte Carlo (mchammer), cooling 16 boxes of 6×12×4 cells with 1728 shared sites, for about 107 kept sweeps at each temperature. Energies are from the lowest ordering in DFT, and ± is the standard error over the boxes. Vibrations are left out. The random limit has 34.10 meV per atom (its height over the lowest ordering's fitted energy varies by ± 2.52 between refits), and an entropy of 0.1591 k per atom, from which the rest is integrated. Its error grows on cooling, and can take it below zero
| T (K) | Energy (meV/atom) | Heat capacity (k per shared site) | Entropy (k/atom) | Free energy (meV/atom) |
| --- | --- | --- | --- | --- |
| 40000 | 32.75 ± 0.02 | 0.001 ± 0.000 | 0.1589 | −515.08 |
| 16000 | 30.73 ± 0.03 | 0.010 ± 0.000 | 0.1579 | −186.99 |
| 9000 | 27.99 ± 0.04 | 0.032 ± 0.002 | 0.1552 | −92.34 |
| 6000 | 24.88 ± 0.03 | 0.065 ± 0.002 | 0.1501 | −52.74 |
| 4000 | 20.59 ± 0.03 | 0.142 ± 0.006 | 0.1398 | −27.58 |
| 3000 | 16.58 ± 0.03 | 0.233 ± 0.012 | 0.1262 | −16.04 |
| 2400 | 13.16 ± 0.03 | 0.308 ± 0.012 | 0.1113 | −9.86 |
| 2000 | 10.24 ± 0.02 | 0.349 ± 0.012 | 0.0958 | −6.26 |
| 1946 | 9.82 ± 0.03 | 0.376 ± 0.011 | 0.0933 | −5.82 |
| 1871 | 9.23 ± 0.02 | 0.354 ± 0.009 | 0.0897 | −5.23 |
| 1797 | 8.62 ± 0.02 | 0.394 ± 0.010 | 0.0858 | −4.67 |
| 1700 | 7.76 ± 0.01 | 0.400 ± 0.007 | 0.0801 | −3.98 |
| 1647 | 7.29 ± 0.01 | 0.400 ± 0.010 | 0.0769 | −3.62 |
| 1572 | 6.66 ± 0.01 | 0.403 ± 0.012 | 0.0723 | −3.14 |
| 1497 | 5.96 ± 0.02 | 0.430 ± 0.010 | 0.0671 | −2.69 |
| 1450 | 5.55 ± 0.01 | 0.436 ± 0.014 | 0.0638 | −2.42 |
| 1347 | 4.62 ± 0.01 | 0.397 ± 0.016 | 0.0561 | −1.89 |
| 1273 | 3.96 ± 0.02 | 0.430 ± 0.017 | 0.0502 | −1.55 |
| 1200 | 3.36 ± 0.02 | 0.387 ± 0.026 | 0.0445 | −1.25 |
| 1050 | 2.16 ± 0.02 | 0.314 ± 0.017 | 0.0322 | −0.75 |
| 900 | 1.21 ± 0.04 | 0.173 ± 0.018 | 0.0207 | −0.40 |
| 780 | 0.67 ± 0.02 | 0.126 ± 0.020 | 0.0133 | −0.22 |
| 680 | 0.34 ± 0.02 | 0.073 ± 0.018 | 0.0080 | −0.13 |
| 600 | 0.13 ± 0.02 | 0.048 ± 0.010 | 0.0042 | −0.09 |
| 520 | 0.04 ± 0.02 | 0.033 ± 0.011 | 0.0024 | −0.06 |
| 450 | 0.00 ± 0.01 | 0.003 ± 0.002 | 0.0012 | −0.05 |
| 390 | −0.02 ± 0.01 | 0.006 ± 0.003 | 0.0007 | −0.05 |
| 340 | −0.05 ± 0.01 | 0.004 ± 0.003 | −0.0002 | −0.05 |
| 300 | −0.06 ± 0.01 | 0.004 ± 0.004 | −0.0004 | −0.05 |
| 260 | −0.06 ± 0.00 | 0.006 ± 0.006 | −0.0006 | −0.05 |
| 225 | −0.06 ± 0.00 | 0.000 ± 0.000 | −0.0007 | −0.05 |
| 195 | −0.06 ± 0.00 | 0.000 ± 0.000 | −0.0007 | −0.05 |
| 170 | −0.06 ± 0.00 | 0.000 ± 0.000 | −0.0007 | −0.05 |
| 145 | −0.06 ± 0.00 | 0.000 ± 0.000 | −0.0007 | −0.06 |
| 125 | −0.06 ± 0.00 | 0.000 ± 0.000 | −0.0007 | −0.06 |
| 105 | −0.06 ± 0.00 | 0.000 ± 0.000 | −0.0007 | −0.06 |
| 90 | −0.06 ± 0.00 | 0.000 ± 0.000 | −0.0007 | −0.06 |
| 75 | −0.06 ± 0.00 | 0.000 ± 0.000 | −0.0007 | −0.06 |
| 62 | −0.06 ± 0.00 | 0.000 ± 0.000 | −0.0007 | −0.06 |
| 50 | −0.06 ± 0.00 | 0.000 ± 0.000 | −0.0007 | −0.06 |
| 40 | −0.06 ± 0.00 | 0.000 ± 0.000 | −0.0007 | −0.06 |

Order of Mn/Ag in those boxes. α is the Warren–Cowley parameter of a shell, with its number of neighbours: negative where unlike neighbours are commoner than by chance. The strongest wave's share of the occupations' variance, and the correlation beyond a quarter of the box along each axis (a root mean square), are near 0 without long-range order. Both leave out the order that comes from each element's preference for kinds of site, which the next table has, so they are also 0 in a crystal that is fully ordered in that way
| T (K) | α at 3.80 Å (0.667) | α at 3.84 Å (0.667) | α at 4.43 Å (2) | α at 5.44 Å (0.667) | α at 5.73 Å (0.667) | Strongest wave | Far along a | Far along b | Far along c |
| --- | --- | --- | --- | --- | --- | --- | --- | --- | --- |
| 40000 | 0.017 | −0.036 | −0.004 | 0.019 | −0.016 | 0.017 | 0.03 | 0.03 | 0.03 |
| 16000 | 0.037 | −0.073 | −0.002 | 0.057 | −0.040 | 0.016 | 0.03 | 0.02 | 0.03 |
| 9000 | 0.088 | −0.099 | 0.012 | 0.100 | −0.100 | 0.017 | 0.03 | 0.02 | 0.03 |
| 6000 | 0.147 | −0.109 | 0.048 | 0.172 | −0.166 | 0.016 | 0.02 | 0.02 | 0.02 |
| 4000 | 0.237 | −0.067 | 0.123 | 0.273 | −0.294 | 0.015 | 0.02 | 0.02 | 0.02 |
| 3000 | 0.331 | 0.026 | 0.233 | 0.380 | −0.434 | 0.013 | 0.02 | 0.02 | 0.02 |
| 2400 | 0.431 | 0.155 | 0.351 | 0.492 | −0.581 | 0.011 | 0.02 | 0.02 | 0.02 |
| 2000 | 0.524 | 0.290 | 0.469 | 0.590 | −0.711 | 0.009 | 0.01 | 0.01 | 0.01 |
| 1946 | 0.538 | 0.312 | 0.486 | 0.602 | −0.731 | 0.009 | 0.01 | 0.01 | 0.01 |
| 1871 | 0.554 | 0.341 | 0.511 | 0.623 | −0.759 | 0.008 | 0.01 | 0.01 | 0.01 |
| 1797 | 0.578 | 0.376 | 0.541 | 0.647 | −0.791 | 0.008 | 0.01 | 0.01 | 0.01 |
| 1700 | 0.609 | 0.425 | 0.580 | 0.678 | −0.834 | 0.007 | 0.01 | 0.01 | 0.01 |
| 1647 | 0.627 | 0.453 | 0.602 | 0.695 | −0.856 | 0.007 | 0.01 | 0.01 | 0.01 |
| 1572 | 0.653 | 0.494 | 0.634 | 0.720 | −0.889 | 0.006 | 0.01 | 0.01 | 0.01 |
| 1497 | 0.681 | 0.539 | 0.667 | 0.747 | −0.925 | 0.006 | 0.01 | 0.01 | 0.01 |
| 1450 | 0.697 | 0.565 | 0.687 | 0.762 | −0.945 | 0.005 | 0.01 | 0.01 | 0.01 |
| 1347 | 0.740 | 0.630 | 0.737 | 0.800 | −0.997 | 0.005 | 0.01 | 0.01 | 0.01 |
| 1273 | 0.769 | 0.677 | 0.771 | 0.827 | −1.032 | 0.004 | 0.01 | 0.01 | 0.01 |
| 1200 | 0.795 | 0.720 | 0.804 | 0.852 | −1.066 | 0.003 | 0.01 | 0.01 | 0.01 |
| 1050 | 0.860 | 0.813 | 0.871 | 0.903 | −1.130 | 0.002 | 0.00 | 0.00 | 0.00 |
| 900 | 0.912 | 0.890 | 0.925 | 0.944 | −1.183 | 0.001 | 0.00 | 0.00 | 0.00 |
| 780 | 0.946 | 0.935 | 0.956 | 0.967 | −1.211 | 0.001 | 0.00 | 0.00 | 0.00 |
| 680 | 0.969 | 0.964 | 0.976 | 0.982 | −1.229 | 0.000 | 0.00 | 0.00 | 0.00 |
| 600 | 0.984 | 0.982 | 0.988 | 0.991 | −1.240 | 0.000 | 0.00 | 0.00 | 0.00 |
| 520 | 0.991 | 0.990 | 0.993 | 0.995 | −1.245 | 0.000 | 0.00 | 0.00 | 0.00 |
| 450 | 0.995 | 0.994 | 0.996 | 0.997 | −1.247 | 0.000 | 0.00 | 0.00 | 0.00 |
| 390 | 0.996 | 0.996 | 0.998 | 0.998 | −1.248 | 0.000 | 0.00 | 0.00 | 0.00 |
| 340 | 0.999 | 0.999 | 0.999 | 0.999 | −1.249 | 0.000 | 0.00 | 0.00 | 0.00 |
| 300 | 0.999 | 0.999 | 1.000 | 1.000 | −1.250 | 0.000 | 0.00 | 0.00 | 0.00 |
| 260 | 1.000 | 1.000 | 1.000 | 1.000 | −1.250 | 0.000 | 0.00 | 0.00 | 0.00 |
| 225 | 1.000 | 1.000 | 1.000 | 1.000 | −1.250 | 0.000 | 0.00 | 0.00 | 0.00 |
| 195 | 1.000 | 1.000 | 1.000 | 1.000 | −1.250 | 0.000 | 0.00 | 0.00 | 0.00 |
| 170 | 1.000 | 1.000 | 1.000 | 1.000 | −1.250 | 0.000 | 0.00 | 0.00 | 0.00 |
| 145 | 1.000 | 1.000 | 1.000 | 1.000 | −1.250 | 0.000 | 0.00 | 0.00 | 0.00 |
| 125 | 1.000 | 1.000 | 1.000 | 1.000 | −1.250 | 0.000 | 0.00 | 0.00 | 0.00 |
| 105 | 1.000 | 1.000 | 1.000 | 1.000 | −1.250 | 0.000 | 0.00 | 0.00 | 0.00 |
| 90 | 1.000 | 1.000 | 1.000 | 1.000 | −1.250 | 0.000 | 0.00 | 0.00 | 0.00 |
| 75 | 1.000 | 1.000 | 1.000 | 1.000 | −1.250 | 0.000 | 0.00 | 0.00 | 0.00 |
| 62 | 1.000 | 1.000 | 1.000 | 1.000 | −1.250 | 0.000 | 0.00 | 0.00 | 0.00 |
| 50 | 1.000 | 1.000 | 1.000 | 1.000 | −1.250 | 0.000 | 0.00 | 0.00 | 0.00 |
| 40 | 1.000 | 1.000 | 1.000 | 1.000 | −1.250 | 0.000 | 0.00 | 0.00 | 0.00 |

The three sizes side by side, as 4×6×2 / 4×12×2 / 6×12×4 cells, with about 2667 / 678 / 107 kept sweeps at each temperature. A larger box whose energy stays above a smaller one's may have fallen out of equilibrium, and its entropy is then too high
| T (K) | Energy (meV/atom) | Heat capacity (k per shared site) | Strongest wave of Mn/Ag |
| --- | --- | --- | --- |
| 40000 | 32.70 / 32.73 / 32.75 | 0.00 / 0.00 / 0.00 | 0.08 / 0.04 / 0.02 |
| 16000 | 30.63 / 30.69 / 30.73 | 0.01 / 0.01 / 0.01 | 0.08 / 0.04 / 0.02 |
| 9000 | 27.96 / 27.98 / 27.99 | 0.03 / 0.03 / 0.03 | 0.08 / 0.04 / 0.02 |
| 6000 | 24.89 / 24.93 / 24.88 | 0.07 / 0.07 / 0.06 | 0.07 / 0.04 / 0.02 |
| 4000 | 20.53 / 20.53 / 20.59 | 0.15 / 0.15 / 0.14 | 0.07 / 0.04 / 0.01 |
| 3000 | 16.55 / 16.60 / 16.58 | 0.23 / 0.22 / 0.23 | 0.06 / 0.03 / 0.01 |
| 2400 | 13.09 / 13.15 / 13.16 | 0.31 / 0.31 / 0.31 | 0.05 / 0.03 / 0.01 |
| 2000 | 10.15 / 10.24 / 10.24 | 0.37 / 0.37 / 0.35 | 0.04 / 0.02 / 0.01 |
| 1946 | 9.74 / 9.79 / 9.82 | 0.38 / 0.38 / 0.38 | 0.04 / 0.02 / 0.01 |
| 1871 | 9.14 / 9.21 / 9.23 | 0.39 / 0.38 / 0.35 | 0.04 / 0.02 / 0.01 |
| 1797 | 8.51 / 8.56 / 8.62 | 0.40 / 0.39 / 0.39 | 0.04 / 0.02 / 0.01 |
| 1700 | 7.68 / 7.74 / 7.76 | 0.40 / 0.41 / 0.40 | 0.03 / 0.02 / 0.01 |
| 1647 | 7.23 / 7.25 / 7.29 | 0.40 / 0.40 / 0.40 | 0.03 / 0.02 / 0.01 |
| 1572 | 6.58 / 6.60 / 6.66 | 0.41 / 0.41 / 0.40 | 0.03 / 0.02 / 0.01 |
| 1497 | 5.88 / 5.91 / 5.96 | 0.42 / 0.41 / 0.43 | 0.03 / 0.01 / 0.01 |
| 1450 | 5.44 / 5.49 / 5.55 | 0.42 / 0.42 / 0.44 | 0.02 / 0.01 / 0.01 |
| 1347 | 4.55 / 4.59 / 4.62 | 0.40 / 0.42 / 0.40 | 0.02 / 0.01 / 0.00 |
| 1273 | 3.93 / 3.94 / 3.96 | 0.40 / 0.40 / 0.43 | 0.02 / 0.01 / 0.00 |
| 1200 | 3.27 / 3.35 / 3.36 | 0.39 / 0.38 / 0.39 | 0.01 / 0.01 / 0.00 |
| 1050 | 2.06 / 2.17 / 2.16 | 0.34 / 0.34 / 0.31 | 0.01 / 0.01 / 0.00 |
| 900 | 1.11 / 1.19 / 1.21 | 0.26 / 0.24 / 0.17 | 0.00 / 0.00 / 0.00 |
| 780 | 0.53 / 0.58 / 0.67 | 0.19 / 0.17 / 0.13 | 0.00 / 0.00 / 0.00 |
| 680 | 0.15 / 0.20 / 0.34 | 0.13 / 0.13 / 0.07 | 0.00 / 0.00 / 0.00 |
| 600 | 0.02 / 0.03 / 0.13 | 0.06 / 0.07 / 0.05 | 0.00 / 0.00 / 0.00 |
| 520 | −0.06 / −0.05 / 0.04 | 0.01 / 0.01 / 0.03 | 0.00 / 0.00 / 0.00 |
| 450 | −0.06 / −0.06 / 0.00 | 0.00 / 0.00 / 0.00 | 0.00 / 0.00 / 0.00 |
| 390 | −0.06 / −0.06 / −0.02 | 0.00 / 0.00 / 0.01 | 0.00 / 0.00 / 0.00 |
| 340 | −0.06 / −0.06 / −0.05 | 0.00 / 0.00 / 0.00 | 0.00 / 0.00 / 0.00 |
| 300 | −0.06 / −0.06 / −0.06 | 0.00 / 0.00 / 0.00 | 0.00 / 0.00 / 0.00 |
| 260 | −0.06 / −0.06 / −0.06 | 0.00 / 0.00 / 0.01 | 0.00 / 0.00 / 0.00 |
| 225 | −0.06 / −0.06 / −0.06 | 0.00 / 0.00 / 0.00 | 0.00 / 0.00 / 0.00 |
| 195 | −0.06 / −0.06 / −0.06 | 0.00 / 0.00 / 0.00 | 0.00 / 0.00 / 0.00 |
| 170 | −0.06 / −0.06 / −0.06 | 0.00 / 0.00 / 0.00 | 0.00 / 0.00 / 0.00 |
| 145 | −0.06 / −0.06 / −0.06 | 0.00 / 0.00 / 0.00 | 0.00 / 0.00 / 0.00 |
| 125 | −0.06 / −0.06 / −0.06 | 0.00 / 0.00 / 0.00 | 0.00 / 0.00 / 0.00 |
| 105 | −0.06 / −0.06 / −0.06 | 0.00 / 0.00 / 0.00 | 0.00 / 0.00 / 0.00 |
| 90 | −0.06 / −0.06 / −0.06 | 0.00 / 0.00 / 0.00 | 0.00 / 0.00 / 0.00 |
| 75 | −0.06 / −0.06 / −0.06 | 0.00 / 0.00 / 0.00 | 0.00 / 0.00 / 0.00 |
| 62 | −0.06 / −0.06 / −0.06 | 0.00 / 0.00 / 0.00 | 0.00 / 0.00 / 0.00 |
| 50 | −0.06 / −0.06 / −0.06 | 0.00 / 0.00 / 0.00 | 0.00 / 0.00 / 0.00 |
| 40 | −0.06 / −0.06 / −0.06 | 0.00 / 0.00 / 0.00 | 0.00 / 0.00 / 0.00 |
